# A search for spin spirals for F3-1: Mn3VSb3O13

Its self-consistent runs, the preliminary ones and those for corrections included. Energies and band edges depend on the cutoff and k-points, and different programs and functionals share no zero. A gap that is reported also takes in k-points off these meshes
| Program | Functional | Cutoff (eV) | Cell | Å³/atom | k-points | Energy (eV) | Band edges on its mesh (eV) | Pressure (GPa) | Largest force (eV/Å) |
| --- | --- | --- | --- | --- | --- | --- | --- | --- | --- |
| Our DFT code | r2scan+rvv10 (spin) | 500 | Mn6V2Sb6O26 | 11.694 | 58 | −83017.14889 | 10.0665 10.9482 | −0.872 | 0.2926 |
| Our DFT code | r2scan+rvv10 (spin) | 500 | Mn3V1Sb3O13 | 11.694 | 98 | −41508.48532 | 10.0932 10.8871 | −0.705 | 0.1224 |
| Our DFT code | r2scan+rvv10 (spin) | 500 | Mn3V1Sb3O13 | 11.694 | 98 | −41508.55196 | 10.0800 10.9454 | −0.919 | 0.2731 |
| Our DFT code | r2scan+rvv10 (spin) | 500 | Mn3V1Sb3O13 | 11.694 | 98 | −41508.51729 | 10.0992 10.9015 | −0.830 | 0.1991 |
| Our DFT code | r2scan+rvv10 (spin) | 500 | Mn6V2Sb6O26 | 11.694 | 58 | −83017.05525 | 10.0812 10.9604 | −0.759 | 0.2382 |
| Our DFT code | r2scan+rvv10 (spin) | 500 | Mn3V1Sb3O13 | 11.694 | 98 | −41508.52535 | 10.1955 10.8417 | −0.905 | 0.2787 |
| Our DFT code | r2scan+rvv10 (spin) | 500 | Mn6V2Sb6O26 | 11.694 | 52 | −83017.00648 | 10.2004 10.9441 | −0.671 | 0.1245 |
| Our DFT code | r2scan+rvv10 (spin) | 500 | Mn6V2Sb6O26 | 11.694 | 52 | −83016.97646 | 10.1861 10.9826 | −0.812 | 0.1757 |
| Our DFT code | r2scan+rvv10 (spin) | 500 | Mn3V1Sb3O13 | 11.694 | 98 | −41508.55691 | 10.0799 10.8198 | −0.728 | 0.3258 |
| Our DFT code | r2scan+rvv10 (spin) | 500 | Mn3V1Sb3O13 | 11.694 | 98 | −41508.48307 | 10.1135 10.9397 | −0.686 | 0.0764 |
| Our DFT code | r2scan+rvv10 (spin) | 500 | Mn3V1Sb3O13 | 11.694 | 98 | −41508.49211 | 10.1365 10.7887 | −0.845 | 0.1901 |
| Our DFT code | r2scan+rvv10 (spin) | 500 | Mn6V2Sb6O26 | 11.694 | 58 | −83017.10595 | 10.1963 10.9184 | −0.684 | 0.3455 |
| Our DFT code | r2scan+rvv10 (spin) | 500 | Mn3V1Sb3O13 | 11.694 | 98 | −41508.55297 | 10.1921 10.9020 | −0.684 | 0.3456 |
| Our DFT code | r2scan+rvv10 (spin) | 500 | Mn6V2Sb6O26 | 11.694 | 52 | −83017.10596 | 10.1977 10.9021 | −0.684 | 0.3456 |
| Our DFT code | r2scan+rvv10 (spin) | 500 | Mn6V2Sb6O26 | 11.694 | 62 | −83017.15997 | 10.1264 10.9342 | −0.874 | 0.3127 |
| Our DFT code | r2scan+rvv10 (spin) | 500 | Mn6V2Sb6O26 | 11.694 | 61 | −83017.14889 | 10.0662 10.9482 | −0.872 | 0.2926 |
| Our DFT code | r2scan+rvv10 (spin) | 500 | Mn6V2Sb6O26 | 11.694 | 62 | −83017.13633 | 10.0402 10.9370 | −0.773 | 0.3145 |
| Our DFT code | r2scan+rvv10 (spin) | 500 | Mn6V2Sb6O26 | 11.694 | 61 | −83017.14889 | 10.0686 10.9482 | −0.872 | 0.2927 |
| Our DFT code | r2scan+rvv10 (spin) | 500 | Mn6V2Sb6O26 | 11.694 | 52 | −83017.15506 | 10.0320 10.9448 | −0.891 | 0.2902 |
| Our DFT code | r2scan+rvv10 (spin) | 500 | Mn6V2Sb6O26 | 11.694 | 50 | −83017.14890 | 10.0677 10.9482 | −0.872 | 0.2926 |
